# A pull to the peak of the stress for F2-1: K4TaNbVSbO12

Its self-consistent runs, the preliminary ones and those for corrections included. Energies and band edges depend on the cutoff and k-points, and different programs and functionals share no zero. A gap that is reported also takes in k-points off these meshes
| Program | Functional | Cutoff (eV) | Cell | Å³/atom | k-points | Energy (eV) | Band edges on its mesh (eV) | Pressure (GPa) | Largest force (eV/Å) |
| --- | --- | --- | --- | --- | --- | --- | --- | --- | --- |
| Our DFT code | r2scan+rvv10 | 500 | K8Ta2Nb2V2Sb2O24 | 13.272 | 10 | −73844.28957 | 7.2673 9.5032 | 0.001 | 0.0047 |
| Our DFT code | r2scan+rvv10 | 500 | K8Ta2Nb2V2Sb2O24 | 13.272 | 50 | −73844.29070 | 7.2669 9.5032 | 0.001 | 0.0055 |
| Our DFT code | r2scan+rvv10 | 500 | K8Ta2Nb2V2Sb2O24 | 13.330 | 18 | −73844.26483 | 7.2024 9.4355 | −0.156 | 0.0014 |
| Our DFT code | r2scan+rvv10 | 500 | K8Ta2Nb2V2Sb2O24 | 13.463 | 18 | −73844.23784 | 7.0616 9.3466 | −1.413 | 0.0013 |
| Our DFT code | r2scan+rvv10 | 500 | K8Ta2Nb2V2Sb2O24 | 13.463 | 18 | −73844.23825 | 7.0542 9.3447 | −1.374 | 0.0017 |
| Our DFT code | r2scan+rvv10 | 500 | K8Ta2Nb2V2Sb2O24 | 13.329 | 18 | −73844.22540 | 7.1765 9.4942 | −0.076 | 0.0021 |
| Our DFT code | r2scan+rvv10 | 500 | K8Ta2Nb2V2Sb2O24 | 13.329 | 18 | −73844.23973 | 7.2128 9.4152 | −0.280 | 0.0024 |
| Our DFT code | r2scan+rvv10 | 500 | K8Ta2Nb2V2Sb2O24 | 13.329 | 18 | −73844.24264 | 7.2067 9.4339 | −0.214 | 0.0009 |
| Our DFT code | r2scan+rvv10 | 500 | K8Ta2Nb2V2Sb2O24 | 13.365 | 18 | −73844.26748 | 7.1660 9.4068 | −0.473 | 0.0005 |
| Our DFT code | r2scan+rvv10 | 500 | K8Ta2Nb2V2Sb2O24 | 13.363 | 18 | −73844.26749 | 7.1675 9.4087 | −0.457 | 0.0014 |
| Our DFT code | r2scan+rvv10 | 500 | K8Ta2Nb2V2Sb2O24 | 13.631 | 18 | −73844.13593 | 7.0688 9.0725 | −0.736 | 0.0021 |
| Our DFT code | r2scan+rvv10 | 500 | K8Ta2Nb2V2Sb2O24 | 13.605 | 18 | −73844.15390 | 7.0811 9.1291 | −0.552 | 0.0013 |
| Our DFT code | r2scan+rvv10 | 500 | K8Ta2Nb2V2Sb2O24 | 13.615 | 18 | −73844.15480 | 7.0724 9.1061 | −0.668 | 0.0019 |
| Our DFT code | r2scan+rvv10 | 500 | K8Ta2Nb2V2Sb2O24 | 13.613 | 18 | −73844.15481 | 7.0734 9.1063 | −0.648 | 0.0006 |
| Our DFT code | r2scan+rvv10 | 500 | K8Ta2Nb2V2Sb2O24 | 13.453 | 18 | −73844.20437 | 7.0714 9.2604 | −0.787 | 0.0010 |
| Our DFT code | r2scan+rvv10 | 500 | K8Ta2Nb2V2Sb2O24 | 13.455 | 18 | −73844.20438 | 7.0695 9.2591 | −0.803 | 0.0019 |
| Our DFT code | r2scan+rvv10 | 500 | K8Ta2Nb2V2Sb2O24 | 13.546 | 18 | −73844.11426 | 6.9729 9.1157 | −0.992 | 0.0012 |
| Our DFT code | r2scan+rvv10 | 500 | K8Ta2Nb2V2Sb2O24 | 13.547 | 18 | −73844.11433 | 6.9711 9.1163 | −0.996 | 0.0006 |
| Our DFT code | r2scan+rvv10 | 500 | K8Ta2Nb2V2Sb2O24 | 13.639 | 18 | −73844.01303 | 6.8708 8.9903 | −1.027 | 0.0011 |
| Our DFT code | r2scan+rvv10 | 500 | K8Ta2Nb2V2Sb2O24 | 13.640 | 18 | −73844.01307 | 6.8692 8.9895 | −1.040 | 0.0011 |
| Our DFT code | r2scan+rvv10 | 500 | K8Ta2Nb2V2Sb2O24 | 13.733 | 18 | −73843.91213 | 6.7701 8.8725 | −1.004 | 0.0105 |
| Our DFT code | r2scan+rvv10 | 500 | K8Ta2Nb2V2Sb2O24 | 13.734 | 18 | −73843.91220 | 6.7675 8.8715 | −1.011 | 0.0087 |
| Our DFT code | r2scan+rvv10 | 500 | K8Ta2Nb2V2Sb2O24 | 13.594 | 18 | −73844.06417 | 6.9201 9.0508 | −1.035 | 0.0009 |
